# Searches of neighbouring compositions: Ca5Mg4H14S2

DFT here is VASP in r²SCAN+rVV10. “The potential” is a learned interatomic potential.

CaMgH2S, as DFT relaxed it:
Cmcm; a 3.629, b 10.719, c 7.043, α 90.0, β 90.0, γ 90.0
Ca 4c 0.500 0.267 0.250
Mg 4b 0.500 0.000 0.500
H 8f 0.500 0.173 0.562
S 4c 0.000 0.046 0.250
Ca has 9 H/S at 2.34–3.00 Å; Mg has 6 H/S at 1.91–2.58 Å.

The relaxation of CaMgH2S on the coarser k-mesh, printed by the script:
step  energy/eV  volume/Å³  force/(eV/Å)  pressure/GPa  cycles
   1  -72.36011    136.509        0.0259         0.213       8
   2  -72.35262    139.257        0.0255        -1.027      11
   3  -72.36085     136.96         0.004        -0.051      10

VASP's OSZICAR for CaMgH2S, on the final 7×5×4 k-mesh:
       N       E                     dE             d eps       ncg     rms          rms(c)
DAV:   1    -0.723678347001E+02   -0.72368E+02   -0.15187E+00  4616   0.671E+00    0.126E+00
DAV:   2    -0.723697357645E+02   -0.19011E-02   -0.98955E-02  6728   0.298E+00    0.125E+00
DAV:   3    -0.723669335220E+02    0.28022E-02   -0.67792E-03  5960   0.451E-01    0.929E-01
DAV:   4    -0.723653248978E+02    0.16086E-02   -0.64766E-03  5904   0.389E-01    0.157E-01
DAV:   5    -0.723654922263E+02   -0.16733E-03   -0.14306E-03  5500   0.181E-01    0.645E-02
DAV:   6    -0.723655068388E+02   -0.14613E-04   -0.63673E-05  5960   0.630E-02    0.233E-02
DAV:   7    -0.723655031371E+02    0.37017E-05   -0.63344E-06  4688   0.181E-02    0.901E-03
DAV:   8    -0.723655032445E+02   -0.10743E-06   -0.17763E-06  2968   0.120E-02
   1 F= -.72365503E+02 E0= -.72365503E+02  d E =-.141199E-13

Ca2MgH6, as DFT relaxed it:
P-3; a 5.451, b 5.451, c 3.694, α 90.0, β 90.0, γ 120.0
Ca 2d 0.667 0.333 0.738
Mg 1a 0.000 0.000 0.000
H 6g 0.363 0.098 0.238
Ca has 9 H at 2.28–2.38 Å; Mg has 6 H at 1.98 Å.

The relaxation of Ca2MgH6 on the coarser k-mesh, printed by the script:
step  energy/eV  volume/Å³  force/(eV/Å)  pressure/GPa  cycles
   1  -52.85666     95.119        0.0182        -0.115       7
   2  -52.85082     93.229        0.0182         0.923       9
   3  -52.85713     95.067        0.0011        -0.173      10

VASP's OSZICAR for Ca2MgH6, on the final 6×5×5 k-mesh:
       N       E                     dE             d eps       ncg     rms          rms(c)
DAV:   1    -0.528612108408E+02   -0.52861E+02   -0.91493E-01  2452   0.621E+00    0.651E-01
DAV:   2    -0.528588778852E+02    0.23330E-02   -0.31430E-02  2592   0.175E+00    0.811E-01
DAV:   3    -0.528574848157E+02    0.13931E-02   -0.32123E-03  2744   0.434E-01    0.421E-01
DAV:   4    -0.528572229252E+02    0.26189E-03   -0.15854E-03  2688   0.228E-01    0.101E-01
DAV:   5    -0.528572489275E+02   -0.26002E-04   -0.10350E-04  2272   0.727E-02    0.482E-02
DAV:   6    -0.528572518795E+02   -0.29520E-05   -0.14549E-05  1776   0.264E-02    0.127E-02
DAV:   7    -0.528572531212E+02   -0.12417E-05   -0.10792E-06  1160   0.130E-02
   1 F= -.52857253E+02 E0= -.52857253E+02  d E =-.156641E-31

CaMgH4, as DFT relaxed it:
P21/c; a 6.342, b 6.765, c 7.212, α 90.0, β 124.3, γ 90.0
Ca 4e 0.489 0.253 0.835
Mg 4e 0.999 0.470 0.222
H 4e 0.976 0.704 0.345
H 4e 0.323 0.415 0.503
H 4e 0.767 0.498 0.886
H 4e 0.325 0.898 0.322
Ca has 9 H at 2.27–2.56 Å; Mg has 6 H at 1.86–2.04 Å.

The relaxation of CaMgH4 on the coarser k-mesh, printed by the script:
step   energy/eV  volume/Å³  force/(eV/Å)  pressure/GPa  cycles
   1  -128.96993     256.18        0.0314        -0.052       9
   2  -128.95909    251.089        0.0296         0.845       9
   3  -128.97409    255.693        0.0057        -0.161      10

VASP's OSZICAR for CaMgH4, on the final 4×4×4 k-mesh:
       N       E                     dE             d eps       ncg     rms          rms(c)
DAV:   1    -0.129089319716E+03   -0.12909E+03   -0.30652E+00  5992   0.108E+01    0.284E+00
DAV:   2    -0.129017718965E+03    0.71601E-01   -0.30399E-01  6536   0.350E+00    0.105E+00
DAV:   3    -0.128986064493E+03    0.31654E-01   -0.46454E-02  6216   0.124E+00    0.986E-01
DAV:   4    -0.128985058458E+03    0.10060E-02   -0.14997E-02  6408   0.581E-01    0.201E-01
DAV:   5    -0.128984491823E+03    0.56663E-03   -0.20685E-03  6248   0.244E-01    0.147E-01
DAV:   6    -0.128984532943E+03   -0.41120E-04   -0.39063E-04  6304   0.116E-01    0.446E-02
DAV:   7    -0.128984559270E+03   -0.26327E-04   -0.64116E-05  6176   0.470E-02    0.118E-01
DAV:   8    -0.128984546922E+03    0.12348E-04   -0.16909E-05  5056   0.243E-02    0.162E-02
DAV:   9    -0.128984546996E+03   -0.73379E-07   -0.39270E-06  2712   0.126E-02
   1 F= -.12898455E+03 E0= -.12898455E+03  d E =-.163366E-27

Ca3Mg4H14, as DFT relaxed it:
C2; a 11.803, b 5.188, c 15.306, α 90.0, β 92.2, γ 90.0
Ca 4c 0.848 0.688 0.794
Ca 2a 0.000 0.605 0.000
Ca 4c 0.701 0.614 0.583
Ca 2b 0.000 0.590 0.500
Mg 4c 0.683 0.616 0.048
Mg 4c 0.966 0.178 0.162
Mg 4c 0.835 0.675 0.261
Mg 4c 0.892 0.132 0.633
H 4c 0.749 0.527 0.160
H 4c 0.599 0.772 0.949
H 4c 0.898 0.387 0.893
H 4c 0.835 0.014 0.204
H 4c 0.967 0.513 0.219
H 4c 0.684 0.279 0.992
H 4c 0.953 0.907 0.900
H 4c 0.549 0.511 0.258
H 4c 0.806 0.392 0.691
H 4c 0.665 0.862 0.468
H 4c 0.868 0.867 0.548
H 4c 0.745 0.407 0.316
H 4c 0.972 0.270 0.403
H 4c 0.895 0.761 0.377
Ca has 8 H at 2.21–2.49 Å; Mg has 6 H at 1.86–2.17 Å.

The relaxation of Ca3Mg4H14 on the coarser k-mesh, printed by the script:
step   energy/eV  volume/Å³  force/(eV/Å)  pressure/GPa  cycles
   1  -216.42698    468.147        0.0399        -0.036      10
   2  -216.39822    458.845        0.0414         0.935       9
   3  -216.43184    468.288        0.0056        -0.124      13

VASP's OSZICAR for Ca3Mg4H14, on the final 5×4×2 k-mesh:
       N       E                     dE             d eps       ncg     rms          rms(c)
DAV:   1    -0.216455046772E+03   -0.21646E+03   -0.40260E+00  6192   0.809E+00    0.183E+00
DAV:   2    -0.216467566831E+03   -0.12520E-01   -0.56977E-01  6848   0.325E+00    0.122E+00
DAV:   3    -0.216451640631E+03    0.15926E-01   -0.24612E-02  7504   0.744E-01    0.119E+00
DAV:   4    -0.216444045170E+03    0.75955E-02   -0.77375E-03  7360   0.415E-01    0.565E-01
DAV:   5    -0.216439729257E+03    0.43159E-02   -0.59876E-03  7360   0.516E-01    0.237E-01
DAV:   6    -0.216441070606E+03   -0.13413E-02   -0.13600E-02  6704   0.330E-01    0.110E-01
DAV:   7    -0.216441149063E+03   -0.78456E-04   -0.38245E-04  6608   0.714E-02    0.101E-01
DAV:   8    -0.216441130028E+03    0.19035E-04   -0.98973E-06  4232   0.164E-02    0.942E-02
DAV:   9    -0.216440992509E+03    0.13752E-03   -0.14189E-04  6704   0.672E-02    0.217E-01
DAV:  10    -0.216440995455E+03   -0.29468E-05   -0.55616E-05  6312   0.278E-02
   1 F= -.21644100E+03 E0= -.21644100E+03  d E =-.574144E-16

The lowest states of the two searches for CaMgH2S, in the potential:
group  atoms  Å³/atom  meV/atom
Cmcm      10    13.65       0.0
Cmcm      10    13.65       0.0
Cm        30    14.41      46.1
Cm        30    13.99      46.7
P1        30    14.00      50.5
P4mm       5    15.25      51.2
P4mm       5    15.25      51.2
P1        30    14.20      52.2
P1        30    14.19      53.1
P1        30    14.11      55.9
P1        30    13.91      56.0
P1        30    14.05      56.3

The lowest of them:
Cmcm; a 3.615, b 10.696, c 7.060, α 90.0, β 90.0, γ 90.0
Ca 4c 0.500 0.267 0.750
Mg 4b 0.500 0.000 0.000
H 8f 0.500 0.173 0.062
S 4c 0.000 0.046 0.750
Ca has 9 H/S at 2.33–2.99 Å; Mg has 6 H/S at 1.90–2.57 Å.

The lowest states of the two searches for Ca2MgH4S, in the potential:
group   atoms  Å³/atom  meV/atom
Cm         32    13.40       0.0
P21/m      32    13.30       0.2
I4/mmm      8    13.39       2.2
I4/mmm      8    13.39       2.2
C2/m       32    13.48       3.1
Cm         16    14.18       4.8
P1         64    13.46       5.6
P1         32    14.22       5.8
Pm         16    14.10       6.5
P1         32    14.24       7.5
Cmc21      16    13.26       8.7
Cm         16    13.60       8.9

The lowest of them:
Cm; a 33.971, b 3.633, c 6.990, α 90.0, β 96.0, γ 90.0
Ca 2a 0.099 0.500 0.907
Ca 2a 0.010 0.500 0.592
Ca 2a 0.354 0.000 0.151
Ca 2a 0.256 0.000 0.972
Ca 2a 0.417 0.500 0.814
Ca 2a 0.104 0.000 0.398
Ca 2a 0.017 0.000 0.069
Ca 2a 0.266 0.500 0.487
Mg 2a 0.182 0.500 0.689
Mg 2a 0.183 0.500 0.195
Mg 2a 0.339 0.000 0.621
Mg 2a 0.436 0.500 0.297
H 2a 0.083 0.000 0.077
H 2a 0.484 0.500 0.748
H 2a 0.067 0.000 0.672
H 2a 0.126 0.500 0.603
H 2a 0.307 0.500 0.039
H 2a 0.238 0.500 0.164
H 2a 0.370 0.000 0.855
H 2a 0.237 0.500 0.781
H 2a 0.053 0.500 0.331
H 2a 0.491 0.500 0.394
H 2a 0.035 0.500 0.904
H 2a 0.129 0.500 0.231
H 2a 0.333 0.500 0.581
H 2a 0.286 0.000 0.687
H 2a 0.301 0.000 0.349
H 2a 0.387 0.500 0.123
S 2a 0.169 0.000 0.934
S 2a 0.454 0.000 0.069
S 2a 0.198 0.000 0.451
S 2a 0.408 0.000 0.497
Ca has 5 to 9 H/S at 2.15–3.45 Å; Mg has 5 or 6 H/S at 1.84–2.58 Å.

The lowest states of the two searches for Ca3MgH6S, in the potential:
group   atoms  Å³/atom  meV/atom
Cmc21      44    13.24       0.0
Cm         11    13.52       1.0
Cm         11    13.52       1.0
Cm         44    13.20       1.6
C2         22    13.53       5.0
C2         22    13.53       5.0
Pm         11    13.66       5.3
Pm         11    13.66       5.3
C2         22    13.53       5.9
Cm         22    13.63       7.3
Cm         22    13.64       7.3
P4/mmm     11    13.29       8.6

The lowest of them:
Cmc21; a 7.476, b 25.032, c 6.227, α 90.0, β 90.0, γ 90.0
Ca 4a 0.500 0.663 0.736
Ca 4a 0.500 0.572 0.168
Ca 4a 0.500 0.923 0.668
Ca 4a 0.500 0.839 0.217
Ca 8b 0.254 0.792 0.692
Mg 8b 0.250 0.954 0.248
H 8b 0.222 0.517 0.086
H 8b 0.246 0.707 0.818
H 8b 0.210 0.895 0.437
H 4a 0.500 0.734 0.495
H 4a 0.500 0.772 0.959
H 4a 0.500 0.941 0.310
H 4a 0.500 0.522 0.810
H 4a 0.500 0.838 0.577
H 4a 0.500 0.668 0.099
S 8b 0.246 0.888 0.953
Ca has 4 to 8 H/S at 2.19–2.90 Å; Mg has 5 H/S at 1.88–2.48 Å.

The lowest states of the two searches for CaMg2H4S, in the potential:
group  atoms  Å³/atom  meV/atom
P-1       32    11.91       0.0
P-1       32    11.91       0.0
Cm        16    12.59      13.7
P1        32    11.95      14.2
P1        32    11.94      14.2
P21/m     16    12.72      15.1
P21/m     16    12.72      15.1
P1        32    11.93      16.6
P1        32    11.93      16.6
P1        32    12.07      19.0
P1        32    12.07      19.0
P1        32    11.95      22.1

The lowest of them:
P-1; a 5.626, b 7.173, c 10.165, α 80.4, β 84.6, γ 70.6
Ca 2i 0.550 0.907 0.827
Ca 2i 0.453 0.597 0.174
Mg 1a 0.000 0.000 0.000
Mg 2i 0.961 0.922 0.365
Mg 2i 0.039 0.567 0.638
Mg 2i 0.489 0.241 0.511
Mg 1c 0.000 0.500 0.000
H 2i 0.693 0.153 0.700
H 2i 0.327 0.346 0.327
H 2i 0.344 0.403 0.047
H 2i 0.656 0.098 0.959
H 2i 0.612 0.529 0.395
H 2i 0.407 0.015 0.614
H 2i 0.839 0.152 0.469
H 2i 0.078 0.328 0.539
S 2i 0.107 0.265 0.827
S 2i 0.895 0.236 0.182
Ca has 9 H/S at 2.26–3.02 Å; Mg has 6 or 7 H/S at 1.87–2.67 Å.

The lowest states of the two searches for Ca3MgH4S2, in the potential:
group  atoms  Å³/atom  meV/atom
Cm        20    15.52       0.0
Pm        20    15.50       0.7
P-1       40    15.79       3.8
P1        40    15.82       4.6
P1        40    15.82       6.3
P-1       40    15.45       7.0
P1        40    15.74       8.1
P1        40    15.93      12.1
P-1       40    15.73      24.9
P1        30    15.91      25.8
P1        40    16.02      25.9
P31m      30    16.07      27.3

The lowest of them:
Cm; a 23.821, b 3.890, c 6.829, α 90.0, β 101.2, γ 90.0
Ca 2a 0.334 0.000 0.652
Ca 2a 0.473 0.500 0.564
Ca 2a 0.111 0.000 0.250
Ca 2a 0.204 0.000 0.819
Ca 2a 0.327 0.500 0.126
Ca 2a 0.473 0.000 0.082
Mg 2a 0.230 0.500 0.463
Mg 2a 0.089 0.500 0.858
H 2a 0.010 0.500 0.734
H 2a 0.066 0.500 0.110
H 2a 0.236 0.000 0.513
H 2a 0.307 0.500 0.443
H 2a 0.013 0.000 0.274
H 2a 0.090 0.000 0.891
H 2a 0.299 0.000 0.965
H 2a 0.264 0.500 0.750
S 2a 0.402 0.000 0.355
S 2a 0.191 0.500 0.103
S 2a 0.407 0.500 0.860
S 2a 0.133 0.500 0.560
Ca has 4 to 8 H/S at 2.20–3.22 Å; Mg has 6 H/S at 1.86–2.67 Å.

The lowest states of the two searches for Ca3Mg3H10S, in the potential:
group  atoms  Å³/atom  meV/atom
P1        34    12.25       0.0
P1        34    11.71       0.1
P21       34    12.29       0.3
P1        34    12.10       1.2
P1        34    12.27       1.2
P1        34    12.00       2.2
P1        34    11.74       3.3
P1        34    11.91       4.7
P1        34    11.91       4.7
P1        34    11.88       5.0
P1        34    11.93       5.1
P1        34    11.72       5.2

The lowest of them:
P1; a 6.309, b 7.613, c 8.748, α 89.3, β 82.4, γ 88.6
Ca 0.972 0.002 0.277
Ca 0.530 0.990 0.000
Ca 0.468 0.245 0.353
Ca 0.951 0.491 0.300
Ca 0.552 0.501 0.982
Ca 0.036 0.735 0.923
Mg 0.954 0.240 0.945
Mg 0.746 0.238 0.651
Mg 0.240 0.001 0.649
Mg 0.549 0.751 0.332
Mg 0.745 0.770 0.642
Mg 0.379 0.516 0.609
H 0.662 0.004 0.644
H 0.613 0.987 0.267
H 0.819 0.236 0.429
H 0.734 0.302 0.149
H 0.225 0.045 0.445
H 0.444 0.263 0.612
H 0.291 0.940 0.842
H 0.660 0.236 0.871
H 0.025 0.184 0.726
H 0.891 0.002 0.014
H 0.699 0.510 0.657
H 0.583 0.511 0.390
H 0.828 0.761 0.420
H 0.764 0.683 0.145
H 0.189 0.446 0.472
H 0.444 0.763 0.556
H 0.306 0.556 0.815
H 0.684 0.757 0.865
H 0.035 0.806 0.672
H 0.903 0.475 0.914
S 0.235 0.255 0.114
S 0.263 0.736 0.169
Ca has 6 to 8 H/S at 2.17–2.89 Å; Mg has 4 to 6 H/S at 1.81–2.46 Å.

The lowest states of the two searches for Ca4Mg3H12S, in the potential:
group  atoms  Å³/atom  meV/atom
P1        20    12.13       0.0
P1        40    12.30       1.5
P1        40    12.29       1.6
P1        40    12.38       1.8
P1        20    12.35       2.1
P1        40    12.25       2.3
P1        40    12.44       2.9
P1        20    12.42       6.0
P1        40    12.35       7.4
P1        20    12.68       7.4
P1        40    12.60       7.6
P1        40    12.27       7.9

The lowest of them:
P1; a 6.503, b 6.555, c 6.642, α 96.6, β 118.7, γ 96.0
Ca 0.517 0.481 0.514
Ca 0.897 0.692 0.154
Ca 0.430 0.999 0.741
Ca 0.212 0.483 0.844
Mg 0.945 0.891 0.734
Mg 0.989 0.185 0.252
Mg 0.521 0.007 0.300
H 0.845 0.985 0.961
H 0.141 0.436 0.173
H 0.234 0.316 0.553
H 0.819 0.962 0.324
H 0.638 0.186 0.602
H 0.092 0.728 0.571
H 0.311 0.840 0.004
H 0.894 0.616 0.807
H 0.601 0.813 0.514
H 0.524 0.666 0.826
H 0.222 0.984 0.328
H 0.131 0.131 0.778
S 0.622 0.337 0.160
Ca has 7 to 9 H/S at 2.18–2.98 Å; Mg has 5 or 6 H/S at 1.79–2.60 Å.

The lowest of them:
P-3m1; a 3.927, b 3.927, c 12.796, α 90.0, β 90.0, γ 120.0
Ca 1b 0.000 0.000 0.500
Ca 2d 0.333 0.667 0.741
Ca 1a 0.000 0.000 0.000
H 2d 0.333 0.667 0.559
H 2c 0.000 0.000 0.320
S 2d 0.667 0.333 0.870
Ca has 6 to 8 H/S at 2.30–2.81 Å.

The lowest of them:
R-3; a 6.455, b 6.455, c 15.968, α 90.0, β 90.0, γ 120.0
Mg 18f 0.683 0.051 0.088
H 18f 0.445 0.088 0.140
S 6c 0.333 0.667 0.307
S 3a 0.000 0.000 0.000
Mg has 6 H/S at 1.86–2.64 Å.

The lowest states of the two searches for CaMgH4, in the potential:
group  atoms  Å³/atom  meV/atom
P21/c     24    10.67       0.0
P21/c     24    10.67       0.0
Cmce      24    10.62       0.4
P21/c     24    11.36       0.5
P21/c     24    11.36       0.5
P21       24    10.99       2.3
P21       24    10.99       2.3
P1        24    10.89       3.0
P21/m     12    11.35       3.5
P21/m     12    11.36       3.5
P21       24    11.36       4.1
P21       24    10.55       4.5

The lowest of them:
P21/c; a 6.370, b 6.735, c 7.202, α 90.0, β 124.0, γ 90.0
Ca 4e 0.486 0.254 0.833
Mg 4e 0.999 0.468 0.222
H 4e 0.965 0.702 0.338
H 4e 0.322 0.420 0.503
H 4e 0.768 0.496 0.887
H 4e 0.325 0.893 0.323
Ca has 9 H at 2.26–2.57 Å; Mg has 6 H at 1.85–2.04 Å.

The lowest states of the two searches for Ca2MgH6, in the potential:
group  atoms  Å³/atom  meV/atom
P-3        9    10.57       0.0
P-3        9    10.57       0.0
P-1       27    10.58       0.5
P21/c     18    10.59       0.7
P21/c     18    10.59       0.7
P-3       27    10.59       0.8
P-3       27    10.59       0.8
P21/m     18    11.61       3.7
P21/m     18    11.61       3.7
P21/m     18    11.55       6.1
P21/m     18    11.55       6.1
P-1       18    11.32       6.3

The lowest of them:
P-3; a 5.457, b 5.457, c 3.689, α 90.0, β 90.0, γ 120.0
Ca 2d 0.667 0.333 0.738
Mg 1a 0.000 0.000 0.000
H 6g 0.362 0.096 0.238
Ca has 9 H at 2.27–2.39 Å; Mg has 6 H at 1.98 Å.

The lowest states of the two searches for Ca3Mg4H14, in the potential:
group  atoms  Å³/atom  meV/atom
C2        42    11.15       0.0
P-1       42    11.17       1.3
C2/c      42    11.16       3.6
Pmn21     42    10.25       4.8
Pm        42    10.20       9.7
P31m      21    10.22       9.7
P1        42    10.71      10.9
P1        42    11.16      11.2
P-1       42    10.70      11.5
P-1       42    11.10      11.9
P-1       42    11.10      11.9
P-1       42    10.73      12.4

The lowest of them:
C2; a 11.807, b 5.182, c 15.314, α 90.0, β 92.3, γ 90.0
Ca 4c 0.848 0.688 0.794
Ca 2a 0.000 0.605 0.000
Ca 4c 0.701 0.614 0.582
Ca 2b 0.000 0.593 0.500
Mg 4c 0.683 0.617 0.047
Mg 4c 0.966 0.176 0.162
Mg 4c 0.835 0.673 0.261
Mg 4c 0.893 0.135 0.634
H 4c 0.749 0.527 0.159
H 4c 0.599 0.771 0.949
H 4c 0.898 0.387 0.893
H 4c 0.835 0.011 0.204
H 4c 0.967 0.510 0.219
H 4c 0.685 0.280 0.992
H 4c 0.953 0.907 0.900
H 4c 0.549 0.512 0.258
H 4c 0.806 0.392 0.691
H 4c 0.665 0.864 0.468
H 4c 0.869 0.870 0.549
H 4c 0.746 0.406 0.316
H 4c 0.972 0.271 0.403
H 4c 0.894 0.762 0.376
Ca has 8 H at 2.21–2.49 Å; Mg has 6 H at 1.85–2.20 Å.
